# A comparison of magnetic orders under pressure for S1: NaCr3Cl8O

Its self-consistent runs. A gap that is reported also takes in k-points off these meshes
| Program | Functional | Cutoff (eV) | Cell | Å³/atom | k-points | Energy (eV) | Band edges on its mesh (eV) | Pressure (GPa) | Largest force (eV/Å) |
| --- | --- | --- | --- | --- | --- | --- | --- | --- | --- |
| Our DFT code | r2scan+rvv10 (spin) | 500 | Na2Cr6O2Cl16 | 20.664 | 38 | −41768.53097 | 4.3695 6.1164 | 0.031 | 0.0014 |
| Our DFT code | r2scan+rvv10 (spin) | 500 | Na2Cr6O2Cl16 | 20.872 | 38 | −41768.52489 | 4.2604 6.0078 | −0.150 | 0.0013 |
| Our DFT code | r2scan+rvv10 (spin) | 500 | Na2Cr6O2Cl16 | 20.872 | 38 | −41768.51909 | 4.2514 5.9776 | −0.329 | 0.0013 |
| Our DFT code | r2scan+rvv10 (spin) | 500 | Na2Cr6O2Cl16 | 20.872 | 38 | −41768.51970 | 4.2516 5.9840 | −0.368 | 0.0012 |
| Our DFT code | r2scan+rvv10 (spin) | 500 | Na2Cr6O2Cl16 | 20.664 | 38 | −41768.52186 | 4.3714 6.0956 | 0.035 | 0.0017 |
| Our DFT code | r2scan+rvv10 (spin) | 500 | Na2Cr6O2Cl16 | 20.664 | 38 | −41768.52853 | 4.3681 6.1207 | 0.060 | 0.0009 |
| Our DFT code | r2scan+rvv10 (spin) | 500 | Na2Cr6O2Cl16 | 20.664 | 38 | −41768.52837 | 4.3691 6.1205 | 0.053 | 0.0014 |
| Our DFT code | r2scan+rvv10 (spin) | 500 | Na2Cr6O2Cl16 | 20.255 | 38 | −41768.51241 | 4.6002 6.3560 | 0.586 | 0.0005 |
| Our DFT code | r2scan+rvv10 (spin) | 500 | Na2Cr6O2Cl16 | 21.081 | 38 | −41768.51455 | 4.1455 5.8832 | −0.449 | 0.0019 |
| Our DFT code | r2scan+rvv10 (spin) | 500 | Na2Cr6O2Cl16 | 20.255 | 38 | −41768.51236 | 4.6003 6.3568 | 0.591 | 0.0005 |
| Our DFT code | r2scan+rvv10 (spin) | 500 | Na2Cr6O2Cl16 | 21.081 | 38 | −41768.51461 | 4.1453 5.8823 | −0.455 | 0.0019 |
| Our DFT code | r2scan+rvv10 (spin) | 500 | Na2Cr6O2Cl16 | 20.255 | 38 | −41768.48428 | 5.1050 6.3495 | 0.731 | 0.2765 |
| Our DFT code | r2scan+rvv10 (spin) | 500 | Na2Cr6O2Cl16 | 20.664 | 38 | −41768.50395 | 4.8756 6.1091 | 0.167 | 0.2752 |
| Our DFT code | r2scan+rvv10 (spin) | 500 | Na2Cr6O2Cl16 | 21.081 | 38 | −41768.48861 | 4.6520 5.8749 | −0.323 | 0.2727 |
